# Charges and bonding: SrMnAg2I8, polymorph S15

The nominal charges in SrMnAg2I8 are Sr +2, Mn +4, Ag +1 and I -1.

Charges and bonding of SrMnAg2I8 in polymorph S15
Structure: S15 (P1), 48 atoms
Spins: collinear, with opposed sublattices, the lowest order found in this cell; U − J: Mn 1.8 eV, as calculated in VASP for this composition, chosen within the range tried to match HSE06's moment
Method: Bader basins of the density in r²SCAN+U with rVV10, by critic2

Bader charges (e) and basin volumes (Å³), as each element's mean (± is the change with lighter settings, and at least 0.01)
Sr: +1.54 ± 0.01, nominal charge +2, volume 20.5
Mn: +1.21 ± 0.01, nominal charge +4, volume 13.9
Ag: +0.35 ± 0.01, nominal charge +1, volume 23.3, sites from +0.33 to +0.39
I: -0.43 ± 0.01, nominal charge -1, volume 43.9, sites from -0.69 to +0.03
Nominal charges are assumed with the formula, for every polymorph alike, and need not be this structure's oxidation states

Hirshfeld charges (e), as each element's mean
Sr +0.23, Mn +0.22, Ag +0.15, I -0.09

Least density on the line between neighbours (e/Å³), as a mean, with their mean distance and the ELF there
I–I: 0.32 at 2.98 Å, ELF 0.50
Ag–I: 0.27 at 2.90 Å, ELF 0.19
Mn–I: 0.23 at 2.93 Å, ELF 0.29
Ag–Ag: 0.14 at 3.10 Å, ELF 0.10
Sr–I: 0.11 at 3.43 Å, ELF 0.08
Sr–Sr: 0.03 at 4.47 Å, ELF 0.04

Range of the smooth density's electrostatic energy at the nuclei, among each element's sites (eV; not core levels: no exchange, correlation or one-centre terms)
Sr 0.12, Mn 0.22, Ag 0.28, I 1.38

Moments of 0.1 μB or more, in spheres (radii Mn 1.25 Å; the spin outside is missed, so projected moments can be larger)
Mn +4.59, +4.59, -4.60, -4.59

Wall time and hardware
r²SCAN+rVV10+U, self-consistent (for the charges), in VASP at 600 eV, 48 atoms of S15 (P1), 6 k-points, 285 bands: 4935 s on 60 CPU cores (AMD EPYC)
r²SCAN+rVV10+U, ELF of converged orbitals (for the charges), in VASP at 600 eV, 48 atoms of S15 (P1), 6 k-points, 285 bands: 35 s on 60 CPU cores (AMD EPYC)
r²SCAN+U, self-consistent (for the charges' error bars), in VASP at 500 eV, 48 atoms of S15 (P1), 2 k-points, 285 bands: 980 s on 60 CPU cores (Intel(R) Xeon(R) Processor)
Bader basins in critic2, 48 atoms of S15 (P1), grid 80×300×384: 29.4 s with 16 CPU threads (AMD EPYC)
Hirshfeld charges in critic2, 48 atoms of S15 (P1), grid 80×300×384: 34.1 s with 16 CPU threads (AMD EPYC)
